# More states and competing phases in DFT: K2Ti3Al4SN8

DFT here is VASP in r²SCAN+rVV10.

S46, as DFT relaxed it:
R3m; a 3.114, b 3.114, c 76.926, α 90.0, β 90.0, γ 120.0
K 3a 0.667 0.333 0.204
K 3a 0.333 0.667 0.297
Ti 3a 0.000 0.000 0.165
Ti 3a 0.333 0.667 0.131
Ti 3a 0.000 0.000 0.243
Al 3a 0.000 0.000 0.094
Al 3a 0.333 0.667 0.062
Al 3a 0.000 0.000 0.030
Al 3a 0.000 0.000 0.332
S 3a 0.667 0.333 0.264
N 3a 0.333 0.667 0.176
N 3a 0.667 0.333 0.147
N 3a 0.000 0.000 0.119
N 3a 0.333 0.667 0.087
N 3a 0.000 0.000 0.055
N 3a 0.333 0.667 0.023
N 3a 0.667 0.333 0.324
N 3a 0.333 0.667 0.231
K has 6 S/N at 2.74–3.09 Å; Ti has 6 S/N at 2.00–2.44 Å; Al has 4 N at 1.87–1.93 Å.

The relaxation of S46 on the coarser k-mesh, printed by the script:
step   energy/eV  volume/Å³  force/(eV/Å)  pressure/GPa  cycles
   1  -194.42013    215.031        0.2153          0.15      22
   2  -194.42287    215.318        0.0231         0.023      24
   3  -194.42275    215.362        0.0086          0.01      29

VASP's OSZICAR for S46, on the final 12×12×2 k-mesh:
       N       E                     dE             d eps       ncg     rms          rms(c)
DAV:   1    -0.198118027478E+03   -0.19812E+03   -0.90625E+00 22664   0.326E+01    0.136E+01
DAV:   2    -0.274256073155E+03   -0.76138E+02   -0.18052E+02 24504   0.105E+02    0.440E+01
DAV:   3    -0.208835856549E+03    0.65420E+02   -0.12180E+02 23720   0.750E+01    0.326E+01
DAV:   4    -0.198526052248E+03    0.10310E+02   -0.33992E+01 23272   0.266E+01    0.122E+01
DAV:   5    -0.196414069861E+03    0.21120E+01   -0.33370E+00 23104   0.148E+01    0.843E+00
DAV:   6    -0.195093288966E+03    0.13208E+01   -0.17325E+00 23560   0.112E+01    0.466E+00
DAV:   7    -0.194770600451E+03    0.32269E+00   -0.59178E-01 24304   0.658E+00    0.324E+00
DAV:   8    -0.194476282461E+03    0.29432E+00   -0.57929E-01 22208   0.950E+00    0.899E-01
DAV:   9    -0.194477507051E+03   -0.12246E-02   -0.29071E-01 21872   0.402E+00    0.871E-01
DAV:  10    -0.194458717098E+03    0.18790E-01   -0.36813E-02 24224   0.159E+00    0.671E-01
DAV:  11    -0.194439291337E+03    0.19426E-01   -0.88588E-03 23696   0.132E+00    0.470E-01
DAV:  12    -0.194432000072E+03    0.72913E-02   -0.10226E-02 21984   0.920E-01    0.326E-01
DAV:  13    -0.194428916518E+03    0.30836E-02   -0.49185E-03 23336   0.519E-01    0.217E-01
DAV:  14    -0.194427323525E+03    0.15930E-02   -0.19154E-03 22872   0.361E-01    0.163E-01
DAV:  15    -0.194426408712E+03    0.91481E-03   -0.17809E-03 22440   0.284E-01    0.103E-01
DAV:  16    -0.194425659464E+03    0.74925E-03   -0.59546E-04 22416   0.300E-01    0.730E-02
DAV:  17    -0.194425388483E+03    0.27098E-03   -0.61087E-04 21544   0.179E-01    0.506E-02
DAV:  18    -0.194425165375E+03    0.22311E-03   -0.15032E-04 21184   0.191E-01    0.421E-02
DAV:  19    -0.194425066510E+03    0.98864E-04   -0.19358E-04 20720   0.114E-01    0.330E-02
DAV:  20    -0.194425053954E+03    0.12557E-04   -0.12775E-04 18904   0.668E-02    0.347E-02
DAV:  21    -0.194425025272E+03    0.28682E-04   -0.69511E-06 11504   0.411E-02    0.313E-02
DAV:  22    -0.194424952467E+03    0.72805E-04   -0.60450E-05 18656   0.126E-01    0.236E-02
DAV:  23    -0.194424933775E+03    0.18693E-04   -0.56886E-05 18432   0.512E-02    0.154E-02
DAV:  24    -0.194424927856E+03    0.59191E-05   -0.79903E-06 11632   0.289E-02    0.134E-02
DAV:  25    -0.194424920373E+03    0.74824E-05   -0.48708E-06 10424   0.285E-02    0.110E-02
DAV:  26    -0.194424908571E+03    0.11802E-04   -0.18523E-05 15440   0.464E-02    0.541E-03
DAV:  27    -0.194424904889E+03    0.36822E-05   -0.19332E-05 14632   0.497E-02
   1 F= -.19442490E+03 E0= -.19442040E+03  d E =-.901252E-02

S49, as DFT relaxed it:
R3m; a 3.114, b 3.114, c 76.957, α 90.0, β 90.0, γ 120.0
K 3a 0.333 0.667 0.563
K 3a 0.000 0.000 0.656
Ti 3a 0.667 0.333 0.524
Ti 3a 0.000 0.000 0.490
Ti 3a 0.000 0.000 0.602
Al 3a 0.667 0.333 0.453
Al 3a 0.000 0.000 0.421
Al 3a 0.667 0.333 0.390
Al 3a 0.000 0.000 0.358
S 3a 0.333 0.667 0.624
N 3a 0.000 0.000 0.536
N 3a 0.333 0.667 0.507
N 3a 0.667 0.333 0.478
N 3a 0.000 0.000 0.447
N 3a 0.667 0.333 0.415
N 3a 0.000 0.000 0.383
N 3a 0.667 0.333 0.350
N 3a 0.667 0.333 0.591
K has 6 S/N at 2.74–3.10 Å; Ti has 6 S/N at 2.00–2.44 Å; Al has 4 N at 1.87–1.93 Å.

The relaxation of S49 on the coarser k-mesh, printed by the script:
step   energy/eV  volume/Å³  force/(eV/Å)  pressure/GPa  cycles
   1  -194.42217    215.137        0.2305          0.19      23
   2  -194.42448    215.445        0.0369        -0.033      41
   3  -194.42454    215.463        0.0172         0.016      29

VASP's OSZICAR for S49, on the final 12×12×2 k-mesh:
       N       E                     dE             d eps       ncg     rms          rms(c)
DAV:   1    -0.208859920902E+03   -0.20886E+03   -0.19017E+01 23016   0.462E+01    0.292E+01
DAV:   2    -0.994925028238E+03   -0.78607E+03   -0.42229E+03 24488   0.311E+02    0.111E+02
DAV:   3    -0.164787486039E+03    0.83014E+03   -0.97449E+02 24368   0.305E+02    0.436E+01
DAV:   4    -0.182681982846E+03   -0.17894E+02   -0.45624E+02 24120   0.105E+02    0.232E+01
DAV:   5    -0.198441297031E+03   -0.15759E+02   -0.18889E+02 24144   0.746E+01    0.164E+01
DAV:   6    -0.198907581930E+03   -0.46628E+00   -0.42095E+01 24632   0.332E+01    0.134E+01
DAV:   7    -0.196636020771E+03    0.22716E+01   -0.82656E+00 23544   0.156E+01    0.969E+00
DAV:   8    -0.195910554517E+03    0.72547E+00   -0.56080E+00 23320   0.150E+01    0.657E+00
DAV:   9    -0.195260636427E+03    0.64992E+00   -0.11594E+00 23560   0.826E+00    0.495E+00
DAV:  10    -0.195078322716E+03    0.18231E+00   -0.40769E-01 23608   0.436E+00    0.393E+00
DAV:  11    -0.194706884335E+03    0.37144E+00   -0.38889E-01 21920   0.485E+00    0.316E+00
DAV:  12    -0.194449746510E+03    0.25714E+00   -0.48100E-01 22632   0.725E+00    0.127E+00
DAV:  13    -0.194476642266E+03   -0.26896E-01   -0.39543E-01 22776   0.452E+00    0.116E+00
DAV:  14    -0.194457927131E+03    0.18715E-01   -0.51322E-02 22832   0.202E+00    0.925E-01
DAV:  15    -0.194438540463E+03    0.19387E-01   -0.17132E-02 23080   0.121E+00    0.518E-01
DAV:  16    -0.194430557885E+03    0.79826E-02   -0.37346E-02 22712   0.129E+00    0.326E-01
DAV:  17    -0.194429250675E+03    0.13072E-02   -0.92079E-03 22568   0.887E-01    0.167E-01
DAV:  18    -0.194428198416E+03    0.10523E-02   -0.10092E-03 23000   0.291E-01    0.143E-01
DAV:  19    -0.194427360356E+03    0.83806E-03   -0.57890E-04 22520   0.283E-01    0.771E-02
DAV:  20    -0.194427117106E+03    0.24325E-03   -0.48330E-04 22816   0.242E-01    0.537E-02
DAV:  21    -0.194427117631E+03   -0.52467E-06   -0.37818E-04 21640   0.133E-01    0.433E-02
DAV:  22    -0.194427125341E+03   -0.77100E-05   -0.12979E-04 21984   0.778E-02    0.346E-02
DAV:  23    -0.194427082493E+03    0.42847E-04   -0.24672E-05 16912   0.573E-02    0.243E-02
DAV:  24    -0.194427049520E+03    0.32973E-04   -0.12882E-05 13640   0.695E-02    0.116E-02
DAV:  25    -0.194427046543E+03    0.29771E-05   -0.35803E-05 17256   0.627E-02
   1 F= -.19442705E+03 E0= -.19442250E+03  d E =-.910250E-02

S51, as DFT relaxed it:
R3m; a 3.114, b 3.114, c 76.966, α 90.0, β 90.0, γ 120.0
K 3a 0.000 0.000 0.294
K 3a 0.000 0.000 0.054
Ti 3a 0.667 0.333 0.255
Ti 3a 0.333 0.667 0.221
Ti 3a 0.667 0.333 0.333
Al 3a 0.667 0.333 0.184
Al 3a 0.333 0.667 0.152
Al 3a 0.667 0.333 0.120
Al 3a 0.333 0.667 0.088
S 3a 0.333 0.667 0.021
N 3a 0.333 0.667 0.266
N 3a 0.000 0.000 0.237
N 3a 0.667 0.333 0.209
N 3a 0.333 0.667 0.177
N 3a 0.667 0.333 0.145
N 3a 0.333 0.667 0.113
N 3a 0.667 0.333 0.081
N 3a 0.333 0.667 0.321
K has 6 S/N at 2.74–3.10 Å; Ti has 6 S/N at 2.00–2.44 Å; Al has 4 N at 1.87–1.93 Å.

The relaxation of S51 on the coarser k-mesh, printed by the script:
step   energy/eV  volume/Å³  force/(eV/Å)  pressure/GPa  cycles
   1  -194.41947    215.186        0.2282         0.155      55
   2  -194.42221    215.442        0.0356         0.005      21
   3  -194.42188    215.474        0.0173         0.035      24

VASP's OSZICAR for S51, on the final 12×12×2 k-mesh:
       N       E                     dE             d eps       ncg     rms          rms(c)
DAV:   1    -0.197282758077E+03   -0.19728E+03   -0.81065E+00 22808   0.293E+01    0.123E+01
DAV:   2    -0.245960791923E+03   -0.48678E+02   -0.85130E+01 24144   0.870E+01    0.346E+01
DAV:   3    -0.197911387252E+03    0.48049E+02   -0.83407E+01 24000   0.544E+01    0.105E+01
DAV:   4    -0.195903163197E+03    0.20082E+01   -0.76296E+00 23216   0.213E+01    0.739E+00
DAV:   5    -0.195312416497E+03    0.59075E+00   -0.21357E+00 24664   0.896E+00    0.549E+00
DAV:   6    -0.194922545614E+03    0.38987E+00   -0.29018E-01 24528   0.630E+00    0.432E+00
DAV:   7    -0.194459352602E+03    0.46319E+00   -0.71262E-01 23232   0.125E+01    0.199E+00
DAV:   8    -0.194431229515E+03    0.28123E-01   -0.83456E-01 22232   0.572E+00    0.109E+00
DAV:   9    -0.194431247087E+03   -0.17572E-04   -0.15374E-01 23280   0.309E+00    0.811E-01
DAV:  10    -0.194436095337E+03   -0.48483E-02   -0.21125E-02 23152   0.208E+00    0.642E-01
DAV:  11    -0.194427111531E+03    0.89838E-02   -0.16112E-02 22576   0.145E+00    0.248E-01
DAV:  12    -0.194426898608E+03    0.21292E-03   -0.81152E-03 21800   0.670E-01    0.164E-01
DAV:  13    -0.194425879481E+03    0.10191E-02   -0.62329E-04 22904   0.420E-01    0.935E-02
DAV:  14    -0.194425236407E+03    0.64307E-03   -0.83012E-04 22280   0.367E-01    0.579E-02
DAV:  15    -0.194425199981E+03    0.36426E-04   -0.51457E-04 21568   0.155E-01    0.567E-02
DAV:  16    -0.194425049259E+03    0.15072E-03   -0.10421E-04 20928   0.126E-01    0.462E-02
DAV:  17    -0.194424760716E+03    0.28854E-03   -0.16685E-04 19880   0.229E-01    0.247E-02
DAV:  18    -0.194424706473E+03    0.54243E-04   -0.18344E-04 20664   0.103E-01    0.194E-02
DAV:  19    -0.194424675184E+03    0.31289E-04   -0.45393E-05 19000   0.616E-02    0.158E-02
DAV:  20    -0.194424634956E+03    0.40229E-04   -0.21563E-05 15328   0.857E-02    0.888E-03
DAV:  21    -0.194424627110E+03    0.78454E-05   -0.49672E-05 17768   0.550E-02    0.552E-03
DAV:  22    -0.194424626736E+03    0.37464E-06   -0.19357E-05 14816   0.277E-02
   1 F= -.19442463E+03 E0= -.19442013E+03  d E =-.899664E-02

S50, as DFT relaxed it:
P1; a 5.711, b 6.478, c 15.165, α 81.9, β 80.0, γ 73.7
K 0.387 0.838 0.095
K 0.319 0.163 0.302
K 0.923 0.626 0.142
K 0.861 0.891 0.382
Ti 0.724 0.641 0.598
Ti 0.194 0.793 0.575
Ti 0.831 0.217 0.041
Ti 0.732 0.148 0.591
Ti 0.437 0.528 0.440
Ti 0.201 0.276 0.571
Al 0.864 0.802 0.773
Al 0.506 0.593 0.908
Al 0.346 0.941 0.746
Al 0.036 0.940 0.925
Al 0.865 0.299 0.775
Al 0.493 0.104 0.907
Al 0.342 0.440 0.744
Al 0.042 0.472 0.927
S 0.408 0.639 0.292
S 0.870 0.128 0.194
N 0.541 0.707 0.499
N 0.546 0.862 0.837
N 0.714 0.032 0.990
N 0.839 0.847 0.648
N 0.185 0.662 0.960
N 0.385 0.706 0.677
N 0.016 0.003 0.800
N 0.113 0.578 0.514
N 0.538 0.244 0.494
N 0.541 0.360 0.834
N 0.723 0.499 0.993
N 0.840 0.351 0.648
N 0.157 0.163 0.962
N 0.382 0.200 0.675
N 0.014 0.505 0.801
N 0.081 0.078 0.524
K has 5 to 7 S/N at 2.71–3.90 Å; Ti has 4 or 5 S/N at 1.84–2.35 Å; Al has 4 N at 1.81–1.97 Å; Ti–Al contacts of 2.59–2.60 Å; Ti–Ti contacts of 2.79–2.97 Å.

The relaxation of S50 on the coarser k-mesh, printed by the script:
step   energy/eV  volume/Å³  force/(eV/Å)  pressure/GPa  cycles
   1  -389.12188    529.673         0.167        -0.192      12
   2  -389.08793    519.134         0.177         1.261      13
   3  -389.13168    528.011        0.0267         0.079      13

VASP's OSZICAR for S50, on the final 4×4×2 k-mesh:
       N       E                     dE             d eps       ncg     rms          rms(c)
DAV:   1    -0.390090345516E+03   -0.39009E+03   -0.93126E+00 11344   0.256E+01    0.717E+00
DAV:   2    -0.389262685754E+03    0.82766E+00   -0.25882E+00 11512   0.212E+01    0.398E+00
DAV:   3    -0.389163582516E+03    0.99103E-01   -0.42339E-01 10696   0.837E+00    0.276E+00
DAV:   4    -0.389177264880E+03   -0.13682E-01   -0.11496E-01 11424   0.345E+00    0.835E-01
DAV:   5    -0.389168561515E+03    0.87034E-02   -0.41422E-02 11040   0.247E+00    0.382E-01
DAV:   6    -0.389166447558E+03    0.21140E-02   -0.13876E-02 11880   0.793E-01    0.318E-01
DAV:   7    -0.389166625655E+03   -0.17810E-03   -0.52175E-03 10976   0.372E-01    0.127E-01
DAV:   8    -0.389166585591E+03    0.40064E-04   -0.55492E-04 11328   0.255E-01    0.910E-02
DAV:   9    -0.389166599210E+03   -0.13619E-04   -0.27581E-04 10656   0.126E-01    0.499E-02
DAV:  10    -0.389166570868E+03    0.28342E-04   -0.19324E-05  6048   0.598E-02    0.194E-02
DAV:  11    -0.389166587458E+03   -0.16590E-04   -0.12134E-04  9424   0.583E-02    0.316E-02
DAV:  12    -0.389166583184E+03    0.42739E-05   -0.99290E-06  5776   0.321E-02
   1 F= -.38916658E+03 E0= -.38916658E+03  d E =-.355440E-49

S62, as DFT relaxed it:
P1; a 3.130, b 5.249, c 30.466, α 92.7, β 92.9, γ 90.0
K 0.098 0.094 0.599
K 0.185 0.152 0.773
K 0.287 0.051 0.976
K 0.142 0.622 0.689
Ti 0.233 0.350 0.871
Ti 0.336 0.743 0.074
Ti 0.383 0.406 0.162
Ti 0.837 0.247 0.075
Ti 0.882 0.905 0.161
Ti 0.053 0.689 0.506
Al 0.427 0.783 0.255
Al 0.968 0.640 0.337
Al 0.010 0.327 0.420
Al 0.551 0.193 0.502
Al 0.927 0.284 0.255
Al 0.469 0.141 0.337
Al 0.510 0.830 0.420
Al 0.724 0.782 0.853
S 0.641 0.121 0.686
S 0.759 0.574 0.922
N 0.323 0.395 0.048
N 0.859 0.580 0.121
N 0.396 0.762 0.193
N 0.938 0.627 0.276
N 0.479 0.809 0.358
N 0.520 0.171 0.440
N 0.060 0.353 0.521
N 0.214 0.622 0.832
N 0.822 0.901 0.047
N 0.360 0.078 0.121
N 0.896 0.263 0.194
N 0.438 0.126 0.276
N 0.979 0.309 0.358
N 0.020 0.672 0.440
N 0.562 0.867 0.525
N 0.725 0.132 0.856
K has 4 to 7 S/N at 2.77–3.62 Å; Ti has 4 to 6 S/N at 1.84–2.47 Å; Al has 4 S/N at 1.84–2.42 Å; Ti–Ti contacts of 3.04 Å.

The relaxation of S62 on the coarser k-mesh, printed by the script:
step   energy/eV  volume/Å³  force/(eV/Å)  pressure/GPa  cycles
   1  -388.89534    498.529        0.2098         0.017      36
   2  -388.87009    507.394        0.1969        -1.112      19
   3  -388.90328    499.351        0.0225             0      17

VASP's OSZICAR for S62, on the final 11×7×1 k-mesh:
       N       E                     dE             d eps       ncg     rms          rms(c)
DAV:   1    -0.440583686718E+03   -0.44058E+03   -0.17666E+01 22632   0.488E+01    0.510E+01
DAV:   2    -0.554416809596E+03   -0.11383E+03   -0.99440E+02 21632   0.233E+02    0.696E+01
DAV:   3    -0.440503235633E+03    0.11391E+03   -0.24902E+02 22192   0.117E+02    0.339E+01
DAV:   4    -0.413019127665E+03    0.27484E+02   -0.52247E+01 22384   0.413E+01    0.253E+01
DAV:   5    -0.392006439307E+03    0.21013E+02   -0.44628E+01 22136   0.297E+01    0.108E+01
DAV:   6    -0.389331513392E+03    0.26749E+01   -0.18464E+01 23080   0.216E+01    0.482E+00
DAV:   7    -0.389224327695E+03    0.10719E+00   -0.28629E+00 22760   0.133E+01    0.311E+00
DAV:   8    -0.389174170687E+03    0.50157E-01   -0.10436E+00 22944   0.501E+00    0.256E+00
DAV:   9    -0.389116261420E+03    0.57909E-01   -0.28068E-01 22360   0.405E+00    0.227E+00
DAV:  10    -0.389014314578E+03    0.10195E+00   -0.63655E-01 21784   0.556E+00    0.184E+00
DAV:  11    -0.388969665024E+03    0.44650E-01   -0.14979E-01 22384   0.275E+00    0.858E-01
DAV:  12    -0.388960385171E+03    0.92799E-02   -0.24580E-02 21632   0.115E+00    0.855E-01
DAV:  13    -0.388938744858E+03    0.21640E-01   -0.16855E-02 21592   0.117E+00    0.519E-01
DAV:  14    -0.388936427560E+03    0.23173E-02   -0.78690E-03 22032   0.444E-01    0.466E-01
DAV:  15    -0.388925053576E+03    0.11374E-01   -0.10029E-02 21616   0.127E+00    0.588E-01
DAV:  16    -0.388913413498E+03    0.11640E-01   -0.70883E-03 21432   0.601E-01    0.383E-01
DAV:  17    -0.388909313022E+03    0.41005E-02   -0.31680E-03 21792   0.289E-01    0.291E-01
DAV:  18    -0.388898991508E+03    0.10322E-01   -0.31306E-03 20736   0.556E-01    0.319E-01
DAV:  19    -0.388888952019E+03    0.10039E-01   -0.87741E-03 20176   0.859E-01    0.183E-01
DAV:  20    -0.388886482346E+03    0.24697E-02   -0.75890E-03 21496   0.476E-01    0.133E-01
DAV:  21    -0.388885912575E+03    0.56977E-03   -0.32653E-03 21336   0.264E-01    0.871E-02
DAV:  22    -0.388885256243E+03    0.65633E-03   -0.84965E-04 20856   0.264E-01    0.646E-02
DAV:  23    -0.388885154350E+03    0.10189E-03   -0.98697E-04 20920   0.208E-01    0.395E-02
DAV:  24    -0.388885145264E+03    0.90859E-05   -0.45148E-04 20312   0.121E-01    0.300E-02
DAV:  25    -0.388885115553E+03    0.29711E-04   -0.47555E-05 15064   0.662E-02    0.231E-02
DAV:  26    -0.388885083215E+03    0.32338E-04   -0.28251E-05 13056   0.573E-02    0.137E-02
DAV:  27    -0.388885065199E+03    0.18015E-04   -0.67787E-05 15216   0.514E-02    0.887E-03
DAV:  28    -0.388885063141E+03    0.20585E-05   -0.21169E-05 11488   0.403E-02
   1 F= -.38888506E+03 E0= -.38887745E+03  d E =-.152352E-01

S66, as DFT relaxed it:
P1; a 3.158, b 5.272, c 30.090, α 92.9, β 93.0, γ 90.0
K 0.775 0.343 0.124
K 0.410 0.260 0.394
K 0.723 0.812 0.022
K 0.358 0.723 0.289
Ti 0.680 0.118 0.924
Ti 0.641 0.459 0.835
Ti 0.829 0.191 0.231
Ti 0.171 0.614 0.922
Ti 0.116 0.960 0.836
Ti 0.457 0.666 0.488
Al 0.583 0.077 0.741
Al 0.042 0.217 0.658
Al 0.500 0.030 0.574
Al 0.959 0.162 0.492
Al 0.083 0.577 0.741
Al 0.542 0.718 0.658
Al 0.001 0.527 0.575
Al 0.304 0.878 0.183
S 0.868 0.239 0.309
S 0.268 0.829 0.109
N 0.189 0.964 0.951
N 0.689 0.468 0.950
N 0.617 0.101 0.803
N 0.073 0.233 0.720
N 0.532 0.049 0.637
N 0.990 0.185 0.555
N 0.450 0.002 0.473
N 0.820 0.838 0.214
N 0.662 0.786 0.877
N 0.142 0.284 0.877
N 0.113 0.600 0.803
N 0.573 0.733 0.720
N 0.032 0.550 0.637
N 0.490 0.684 0.554
N 0.948 0.489 0.469
N 0.313 0.259 0.200
K has 5 or 6 S/N at 2.74–3.18 Å; Ti has 4 or 6 S/N at 1.85–2.35 Å; Al has 4 S/N at 1.86–2.21 Å; Ti–Al contacts of 2.66 Å; Ti–Ti contacts of 3.03 Å.

The relaxation of S66 on the coarser k-mesh, printed by the script:
step   energy/eV  volume/Å³  force/(eV/Å)  pressure/GPa  cycles
   1  -388.80614    499.129        0.1584          0.04      51
   2  -388.81224    499.695        0.0165          0.02      18

VASP's OSZICAR for S66, on the final 11×6×1 k-mesh:
       N       E                     dE             d eps       ncg     rms          rms(c)
DAV:   1     0.430200039096E+04    0.43020E+04   -0.99454E+04 22912   0.165E+03
DAV:   2     0.504551184005E+03   -0.37974E+04   -0.35821E+04 35952   0.101E+03
DAV:   3    -0.390373673103E+03   -0.89492E+03   -0.83300E+03 42296   0.524E+02
DAV:   4    -0.533215478050E+03   -0.14284E+03   -0.13190E+03 42432   0.181E+02
DAV:   5    -0.551834845195E+03   -0.18619E+02   -0.18112E+02 42432   0.996E+01
DAV:   6    -0.554882874335E+03   -0.30480E+01   -0.29900E+01 42432   0.272E+01    0.517E+01
DAV:   7    -0.404112290271E+03    0.15077E+03   -0.80373E+01 37696   0.589E+01    0.306E+01
DAV:   8    -0.391163673676E+03    0.12949E+02   -0.20808E+02 39512   0.654E+01    0.254E+01
DAV:   9    -0.389242370240E+03    0.19213E+01   -0.39595E+01 38040   0.560E+01    0.146E+01
DAV:  10    -0.389305958499E+03   -0.63588E-01   -0.10500E+01 40000   0.181E+01    0.103E+01
DAV:  11    -0.389874255220E+03   -0.56830E+00   -0.35740E+00 37832   0.129E+01    0.627E+00
DAV:  12    -0.389554021136E+03    0.32023E+00   -0.13237E+00 38216   0.717E+00    0.561E+00
DAV:  13    -0.389226611692E+03    0.32741E+00   -0.50778E-01 39008   0.329E+00    0.411E+00
DAV:  14    -0.389019481367E+03    0.20713E+00   -0.50729E-01 38752   0.383E+00    0.238E+00
DAV:  15    -0.388880676610E+03    0.13880E+00   -0.41658E-01 39312   0.380E+00    0.136E+00
DAV:  16    -0.388847427256E+03    0.33249E-01   -0.16711E-01 39544   0.230E+00    0.103E+00
DAV:  17    -0.388842298034E+03    0.51292E-02   -0.53260E-02 38920   0.110E+00    0.860E-01
DAV:  18    -0.388818306569E+03    0.23991E-01   -0.21969E-02 38992   0.161E+00    0.435E-01
DAV:  19    -0.388813472257E+03    0.48343E-02   -0.28653E-02 38712   0.951E-01    0.230E-01
DAV:  20    -0.388812911100E+03    0.56116E-03   -0.93557E-03 39672   0.573E-01    0.184E-01
DAV:  21    -0.388812746779E+03    0.16432E-03   -0.37121E-03 39640   0.325E-01    0.147E-01
DAV:  22    -0.388811871413E+03    0.87537E-03   -0.14568E-03 36904   0.241E-01    0.635E-02
DAV:  23    -0.388811832783E+03    0.38629E-04   -0.82558E-04 38032   0.147E-01    0.743E-02
DAV:  24    -0.388811788478E+03    0.44305E-04   -0.17287E-04 33488   0.735E-02    0.736E-02
DAV:  25    -0.388811596681E+03    0.19180E-03   -0.23635E-04 32648   0.157E-01    0.367E-02
DAV:  26    -0.388811559883E+03    0.36798E-04   -0.30844E-04 33824   0.905E-02    0.306E-02
DAV:  27    -0.388811538539E+03    0.21345E-04   -0.51968E-05 27064   0.484E-02    0.235E-02
DAV:  28    -0.388811505348E+03    0.33191E-04   -0.31358E-05 21936   0.591E-02    0.118E-02
DAV:  29    -0.388811506265E+03   -0.91757E-06   -0.88912E-05 29616   0.442E-02
   1 F= -.38881151E+03 E0= -.38880222E+03  d E =-.185697E-01  mag=    -0.0014

S73, as DFT relaxed it:
P1; a 5.731, b 6.477, c 15.065, α 82.0, β 84.2, γ 73.9
K 0.365 0.370 0.120
K 0.254 0.118 0.346
K 0.746 0.702 0.130
K 0.829 0.834 0.368
Ti 0.722 0.620 0.599
Ti 0.189 0.771 0.577
Ti 0.929 0.176 0.042
Ti 0.731 0.124 0.592
Ti 0.407 0.509 0.442
Ti 0.194 0.256 0.574
Al 0.901 0.772 0.775
Al 0.568 0.559 0.907
Al 0.377 0.912 0.748
Al 0.108 0.902 0.928
Al 0.900 0.268 0.776
Al 0.560 0.064 0.911
Al 0.373 0.410 0.745
Al 0.107 0.435 0.925
S 0.363 0.613 0.293
S 0.892 0.153 0.199
N 0.520 0.692 0.500
N 0.597 0.829 0.838
N 0.800 0.996 0.991
N 0.850 0.822 0.649
N 0.258 0.620 0.958
N 0.403 0.680 0.678
N 0.061 0.972 0.802
N 0.097 0.559 0.515
N 0.516 0.223 0.496
N 0.591 0.325 0.834
N 0.803 0.454 0.990
N 0.849 0.327 0.648
N 0.237 0.126 0.964
N 0.400 0.173 0.676
N 0.056 0.473 0.800
N 0.068 0.058 0.526
K has 5 or 6 S/N at 2.69–3.69 Å; Ti has 4 or 5 S/N at 1.83–2.34 Å; Al has 4 N at 1.81–1.96 Å; Ti–Al contacts of 2.58–2.59 Å; Ti–Ti contacts of 2.80–2.99 Å.

The relaxation of S73 on the coarser k-mesh, printed by the script:
step   energy/eV  volume/Å³  force/(eV/Å)  pressure/GPa  cycles
   1  -389.00977    532.282        0.1704        -0.185      12
   2  -388.98166    522.082        0.1852          1.08      11
   3  -389.01798    530.814        0.0278         0.043      13

VASP's OSZICAR for S73, on the final 4×4×2 k-mesh:
       N       E                     dE             d eps       ncg     rms          rms(c)
DAV:   1    -0.389750374948E+03   -0.38975E+03   -0.87737E+00 11240   0.235E+01    0.667E+00
DAV:   2    -0.389122358329E+03    0.62802E+00   -0.20324E+00 11336   0.191E+01    0.383E+00
DAV:   3    -0.389045777848E+03    0.76580E-01   -0.34313E-01 10792   0.751E+00    0.273E+00
DAV:   4    -0.389058582289E+03   -0.12804E-01   -0.10766E-01 11416   0.300E+00    0.645E-01
DAV:   5    -0.389050755875E+03    0.78264E-02   -0.33538E-02 11040   0.230E+00    0.356E-01
DAV:   6    -0.389049113344E+03    0.16425E-02   -0.13738E-02 11904   0.718E-01    0.307E-01
DAV:   7    -0.389049190933E+03   -0.77589E-04   -0.32186E-03 11016   0.323E-01    0.111E-01
DAV:   8    -0.389049220175E+03   -0.29242E-04   -0.36506E-04 11384   0.211E-01    0.943E-02
DAV:   9    -0.389049207381E+03    0.12795E-04   -0.99600E-05  9040   0.107E-01    0.313E-02
DAV:  10    -0.389049197814E+03    0.95666E-05   -0.10945E-05  5624   0.489E-02
   1 F= -.38904920E+03 E0= -.38904920E+03  d E =-.143322E-12

S78, as DFT relaxed it:
P1; a 5.720, b 6.493, c 15.079, α 81.1, β 85.9, γ 73.9
K 0.380 0.350 0.122
K 0.515 0.016 0.351
K 0.755 0.696 0.133
K 0.902 0.361 0.365
Ti 0.687 0.644 0.598
Ti 0.147 0.797 0.579
Ti 0.934 0.173 0.045
Ti 0.691 0.148 0.599
Ti 0.342 0.539 0.446
Ti 0.151 0.281 0.582
Al 0.879 0.784 0.777
Al 0.559 0.565 0.911
Al 0.352 0.924 0.751
Al 0.100 0.906 0.931
Al 0.879 0.282 0.780
Al 0.551 0.070 0.913
Al 0.349 0.427 0.749
Al 0.099 0.440 0.929
S 0.354 0.572 0.294
S 0.927 0.132 0.202
N 0.466 0.721 0.500
N 0.581 0.838 0.841
N 0.797 0.997 0.994
N 0.814 0.840 0.651
N 0.253 0.623 0.962
N 0.368 0.700 0.680
N 0.039 0.983 0.805
N 0.040 0.585 0.519
N 0.472 0.258 0.503
N 0.574 0.336 0.838
N 0.802 0.454 0.994
N 0.815 0.351 0.653
N 0.233 0.129 0.967
N 0.371 0.191 0.682
N 0.038 0.486 0.804
N 0.025 0.090 0.532
K has 5 or 6 S/N at 2.68–3.56 Å; Ti has 4 or 5 S/N at 1.84–2.34 Å; Al has 4 N at 1.81–1.97 Å; Ti–Al contacts of 2.58–2.59 Å; Ti–Ti contacts of 2.78–2.99 Å.

The relaxation of S78 on the coarser k-mesh, printed by the script:
step   energy/eV  volume/Å³  force/(eV/Å)  pressure/GPa  cycles
   1  -388.99306     533.18        0.1603        -0.195      12
   2  -388.97023    523.217        0.1703             1      11
   3  -389.00009    531.411         0.027         0.061      12

VASP's OSZICAR for S78, on the final 4×4×2 k-mesh:
       N       E                     dE             d eps       ncg     rms          rms(c)
DAV:   1    -0.389804049991E+03   -0.38980E+03   -0.88094E+00 11288   0.247E+01    0.679E+00
DAV:   2    -0.389099792097E+03    0.70426E+00   -0.21505E+00 11392   0.198E+01    0.381E+00
DAV:   3    -0.389026888688E+03    0.72903E-01   -0.37570E-01 10582   0.781E+00    0.269E+00
DAV:   4    -0.389040752757E+03   -0.13864E-01   -0.12747E-01 11512   0.281E+00    0.637E-01
DAV:   5    -0.389033011955E+03    0.77408E-02   -0.33380E-02 11088   0.190E+00    0.373E-01
DAV:   6    -0.389031495364E+03    0.15166E-02   -0.15189E-02 11608   0.662E-01    0.296E-01
DAV:   7    -0.389031564045E+03   -0.68680E-04   -0.30672E-03 11176   0.278E-01    0.111E-01
DAV:   8    -0.389031614941E+03   -0.50897E-04   -0.26879E-04 10936   0.147E-01    0.103E-01
DAV:   9    -0.389031590835E+03    0.24107E-04   -0.60805E-05  7854   0.703E-02    0.235E-02
DAV:  10    -0.389031603339E+03   -0.12504E-04   -0.86149E-06  5600   0.536E-02    0.264E-02
DAV:  11    -0.389031599783E+03    0.35561E-05   -0.69914E-06  5600   0.372E-02
   1 F= -.38903160E+03 E0= -.38903160E+03  d E =-.197462E-28

Ti4N5, as DFT relaxed it:
I4/m; a 6.641, b 6.641, c 4.127, α 90.0, β 90.0, γ 90.0
Ti 8h 0.211 0.603 0.000
N 2b 0.000 0.000 0.500
N 8h 0.108 0.314 0.000
Ti has 6 N at 2.04–2.19 Å; Ti–Ti contacts of 2.89–3.02 Å.

The relaxation of Ti4N5 on the coarser k-mesh, printed by the script:
step   energy/eV  volume/Å³  force/(eV/Å)  pressure/GPa  cycles
   1  -120.74447     92.413        0.1867        -3.456      12
   2  -120.76698     90.847        0.0394         0.236      11
   3  -120.76744     90.996        0.0055         0.018      11

VASP's OSZICAR for Ti4N5, on the final 10×7×7 k-mesh:
       N       E                     dE             d eps       ncg     rms          rms(c)
DAV:   1    -0.121195924910E+03   -0.12120E+03   -0.43832E+00 40792   0.307E+01    0.414E+00
DAV:   2    -0.120800872084E+03    0.39505E+00   -0.23787E+00 43984   0.231E+01    0.161E+00
DAV:   3    -0.120765273634E+03    0.35598E-01   -0.27101E-01 40376   0.815E+00    0.539E-01
DAV:   4    -0.120768006467E+03   -0.27328E-02   -0.44468E-02 47704   0.178E+00    0.291E-01
DAV:   5    -0.120766370526E+03    0.16359E-02   -0.12578E-02 45448   0.117E+00    0.111E-01
DAV:   6    -0.120766407912E+03   -0.37385E-04   -0.13211E-03 42520   0.406E-01    0.139E-02
DAV:   7    -0.120766423928E+03   -0.16016E-04   -0.17448E-04 36544   0.115E-01    0.548E-03
DAV:   8    -0.120766427582E+03   -0.36544E-05   -0.43107E-05 28984   0.584E-02    0.344E-03
DAV:   9    -0.120766428487E+03   -0.90505E-06   -0.13501E-05 25496   0.377E-02
   1 F= -.12076643E+03 E0= -.12076183E+03  d E =-.919692E-02

K5S3, as DFT relaxed it:
I4/m; a 12.311, b 12.311, c 5.802, α 90.0, β 90.0, γ 90.0
K 8h 0.088 0.786 0.000
K 8h 0.275 0.594 0.000
K 4d 0.000 0.500 0.250
S 8h 0.156 0.654 0.500
S 4e 0.000 0.000 0.315
K has 4 or 6 S at 3.06–3.43 Å; S–S contacts of 2.14 Å.

The relaxation of K5S3 on the coarser k-mesh, printed by the script:
step   energy/eV  volume/Å³  force/(eV/Å)  pressure/GPa  cycles
   1   -148.2936    451.781        0.0233        -0.546       9
   2  -148.31515    442.804         0.016        -0.086      12
   3  -148.31923    439.731        0.0071         0.042      10

VASP's OSZICAR for K5S3, on the final 5×3×3 k-mesh:
       N       E                     dE             d eps       ncg     rms          rms(c)
DAV:   1    -0.148309793592E+03   -0.14831E+03   -0.29598E+00  4136   0.889E+00    0.310E+00
DAV:   2    -0.148322364215E+03   -0.12571E-01   -0.27501E-01  5832   0.315E+00    0.215E+00
DAV:   3    -0.148318445104E+03    0.39191E-02   -0.24326E-02  6128   0.102E+00    0.796E-01
DAV:   4    -0.148317988791E+03    0.45631E-03   -0.76220E-03  5672   0.392E-01    0.300E-01
DAV:   5    -0.148317623013E+03    0.36578E-03   -0.12713E-03  5544   0.219E-01    0.139E-01
DAV:   6    -0.148317692258E+03   -0.69245E-04   -0.13442E-04  5408   0.615E-02    0.465E-02
DAV:   7    -0.148317677366E+03    0.14893E-04   -0.47276E-05  4360   0.312E-02    0.148E-02
DAV:   8    -0.148317674369E+03    0.29965E-05   -0.13894E-05  3704   0.196E-02
   1 F= -.14831767E+03 E0= -.14831767E+03  d E =-.943849E-11

K5Ti2S6, as DFT relaxed it:
C2/c; a 12.421, b 7.801, c 16.475, α 90.0, β 102.1, γ 90.0
K 8f 0.445 0.239 0.001
K 8f 0.840 0.892 0.273
K 4e 0.500 0.863 0.250
Ti 8f 0.227 0.132 0.428
S 8f 0.057 0.039 0.372
S 8f 0.357 0.037 0.361
S 8f 0.723 0.934 0.430
K has 5 or 6 S at 3.06–3.76 Å; Ti has 4 S at 2.24–2.35 Å; Ti–Ti contacts of 2.95 Å.

The relaxation of K5Ti2S6 on the coarser k-mesh, printed by the script:
step   energy/eV  volume/Å³  force/(eV/Å)  pressure/GPa  cycles
   1   -276.0449    822.873        0.2365        -0.749      21
   2   -276.1227    806.516         0.237        -0.392      16
   3  -276.20449    784.599        0.0727          0.02      18
   4  -276.20838    780.501        0.0095         0.082      12

VASP's OSZICAR for K5Ti2S6, on the final 4×4×2 k-mesh:
       N       E                     dE             d eps       ncg     rms          rms(c)
DAV:   1     0.396701290908E+04    0.39670E+04   -0.85133E+04  7816   0.158E+03
DAV:   2     0.633229375237E+03   -0.33338E+04   -0.31772E+04 14688   0.904E+02
DAV:   3    -0.273903956210E+03   -0.90713E+03   -0.87680E+03 15088   0.593E+02
DAV:   4    -0.375903077357E+03   -0.10200E+03   -0.10069E+03 15224   0.272E+02
DAV:   5    -0.382500026526E+03   -0.65969E+01   -0.64990E+01 15232   0.880E+01
DAV:   6    -0.383166032086E+03   -0.66601E+00   -0.64889E+00 15224   0.248E+01    0.311E+01
DAV:   7    -0.281156725452E+03    0.10201E+03   -0.41983E+01 12232   0.435E+01    0.174E+01
DAV:   8    -0.276772078164E+03    0.43846E+01   -0.47563E+01 14280   0.349E+01    0.134E+01
DAV:   9    -0.276627486145E+03    0.14459E+00   -0.72013E+00 13232   0.271E+01    0.111E+01
DAV:  10    -0.276570184752E+03    0.57301E-01   -0.19215E+00 13264   0.731E+00    0.767E+00
DAV:  11    -0.276150739517E+03    0.41945E+00   -0.15126E+00 13312   0.117E+01    0.198E+00
DAV:  12    -0.276193275338E+03   -0.42536E-01   -0.37429E-01 13800   0.326E+00    0.124E+00
DAV:  13    -0.276191443697E+03    0.18316E-02   -0.78597E-02 13488   0.200E+00    0.844E-01
DAV:  14    -0.276208319605E+03   -0.16876E-01   -0.44358E-02 12776   0.922E-01    0.402E-01
DAV:  15    -0.276209625377E+03   -0.13058E-02   -0.12628E-02 13184   0.613E-01    0.289E-01
DAV:  16    -0.276210141361E+03   -0.51598E-03   -0.17871E-03 13792   0.220E-01    0.153E-01
DAV:  17    -0.276211619372E+03   -0.14780E-02   -0.11844E-03 11032   0.160E-01    0.762E-02
DAV:  18    -0.276211687195E+03   -0.67823E-04   -0.22087E-04 12744   0.871E-02    0.417E-02
DAV:  19    -0.276211739221E+03   -0.52026E-04   -0.68165E-05  8944   0.381E-02    0.221E-02
DAV:  20    -0.276211739565E+03   -0.34405E-06   -0.69622E-06  6072   0.318E-02
   1 F= -.27621174E+03 E0= -.27621174E+03  d E =-.642152E-33  mag=     2.0002
